# Ideal strength: La2GaCu10Si5Sb6, polymorph F1 (part 1 of 2)

La2GaCu10Si5Sb6 is treated as an alloy, with no charges.

## Ideal strength of La2GaCu10Si5Sb6, polymorph F1

The ideal strength is the highest stress that a perfect crystal bears before it gives way. A real one fails at its flaws far sooner, but the ideal strength sets the limit, and shows which bonds go first and whether shear or tension is the easier way to fail.

The values are for this polymorph's structure F1-1.

The settings and the unstrained structure are those of the elastic constants: VASP with plane waves up to 600 eV and r²SCAN+rVV10, in a cell of 24 atoms with a 11×7×3 k-mesh. In this calculation the cell at rest has no gap, so every cell's levels are filled by linear tetrahedra, whether or not its distortion opens one. There is no spin polarisation or spin–orbit coupling. A load is applied in steps, each to the last one's relaxed cell. One strain is imposed, and the other five and the atoms relax until those stresses match the unstrained cell's, to forces under 10 meV/Å, or 20 after eight points. A relaxation starts from a guess in the open learned potential PET-OMat, where that stays near the start. That guess could break a bond too soon, so where the stress falls by over 3% straight after its highest, the step is done again without it. A load ends once its stress has fallen by about 2% from its highest, or after twelve steps or 1,200 core-hours, or at a step that doesn't settle. So only the first peak is found, which may be a slip or a change of structure rather than a fracture. The first pull is across the most widely spaced planes. The shear slides the most widely spaced planes along their shortest repeat, in one sense only. The cell keeps whatever symmetry the load leaves it, so a weaker way of failing that breaks that symmetry, or needs a larger cell, would be missed. The numbers of k-points and of points in the Fourier grids stay as they were, so along a stretch the k-mesh gets finer and the grids coarser.

For each point the listings have VASP's last cycle, its energy in eV and its stress, and then the largest force. The stress is in kbar, in the order xx, yy, zz, xy, yz, zx, and is positive in compression. In the tables it is multiplied by −0.1 and resolved on the load. It is the true stress, and the strain is the engineering one. Normal stresses first have the finite basis's offset taken off, which is 0.511 GPa, with tension positive, times the unstrained volume over the cell's own. The unstrained cell keeps a stress of -0.008 -0.009 0.006 0.000 -0.004 0.000 GPa, with tension positive and in the order xx, yy, zz, yz, xz, xy. Indices are the conventional cell's, and Cartesian directions refer to the frame that has x along a and y along b. The unstrained cell's last point was:

```
DAV:  14    -0.374963596132E+03   -0.39327E-08   -0.11130E-07 22350   0.542E-03
   1 F= -.37496360E+03 E0= -.37496360E+03  d E =0.000000E+00
  in kB      -5.03128    -5.01724    -5.16927    -0.00000     0.00000     0.03581
```

### The pull across (0 0 1)

In Cartesian axes the pull is along (0.00, 0.00, 1.00). Each step adds a strain of 3% to the last cell.

Step 1:

```
point 1
DAV:  40    -0.374823988549E+03   -0.40535E-06   -0.53046E-05 45420   0.103E-01
   1 F= -.37482399E+03 E0= -.37482399E+03  d E =0.000000E+00
  in kB       4.69079     2.58339   -25.65547     0.00000    -0.00000     0.59223
  largest force 145.7 meV/Å
point 2
DAV:  40    -0.374823990542E+03   -0.18271E-05   -0.49364E-05 44835   0.103E-01
   1 F= -.37482399E+03 E0= -.37482399E+03  d E =0.000000E+00
  in kB       5.26435     3.15055   -25.08408     0.00000    -0.00000     0.59310
  largest force 145.7 meV/Å
point 3
DAV:  59    -0.374823833299E+03    0.31443E-06   -0.84317E-07 24225   0.155E-02
   1 F= -.37482383E+03 E0= -.37482383E+03  d E =0.000000E+00
  in kB      -3.39696    -5.50672   -33.56824     0.00000    -0.00000     0.58338
  largest force 147.2 meV/Å
point 4
DAV:  17    -0.374831698609E+03   -0.58448E-06   -0.59891E-06 41010   0.237E-02
   1 F= -.37483170E+03 E0= -.37483170E+03  d E =0.000000E+00
  in kB      -4.85683    -4.09768   -34.37004    -0.00000    -0.00000    -0.24401
  largest force 41.0 meV/Å
point 5
DAV:  12    -0.374832297045E+03   -0.48110E-06   -0.84863E-06 41325   0.225E-02
   1 F= -.37483230E+03 E0= -.37483230E+03  d E =0.000000E+00
  in kB      -5.28203    -4.99673   -34.69408    -0.00000    -0.00000     0.02140
  largest force 11.4 meV/Å
point 6
DAV:  11    -0.374832402794E+03   -0.52440E-06   -0.54875E-06 33840   0.271E-02
   1 F= -.37483240E+03 E0= -.37483240E+03  d E =0.000000E+00
  in kB      -4.75017    -4.83471   -34.34454     0.00000    -0.00000     0.10037
  largest force 6.2 meV/Å
```

The last point's cell, positions and forces are:

```
  volume of cell :      440.62
      direct lattice vectors                 reciprocal lattice vectors
     0.000000018 -4.105414214  0.000000001     0.087510641 -0.243580781  0.006676734
     5.712736927  2.052707132  0.011193391     0.175021280  0.000000001  0.013353469
    -1.433168392 -0.000000000 18.784255346    -0.000104294  0.000000000  0.053228116

 POSITION                                       TOTAL-FORCE (eV/Angst)
 -----------------------------------------------------------------------------------
      3.70119     -2.05271      7.25156        -0.000467     -0.000000      0.000261
      0.40392      0.00000      7.10244        -0.001584     -0.000000      0.000490
      4.10804      0.00000     18.00096        -0.003663     -0.000000     -0.001242
      0.48852     -2.05271      8.57089        -0.000879     -0.000000      0.001461
      3.78993      0.00000      8.73422         0.001167      0.000000     -0.001118
      3.33618      0.00000     11.22051        -0.000068     -0.000000     -0.000266
     -0.53810     -2.05271     13.02436         0.002546      0.000000     -0.001333
      1.34818      0.00000      9.45672         0.000460      0.000000     -0.001113
      1.60940     -2.05271      0.71633        -0.002131     -0.000000     -0.000530
     -0.58023      0.00000     17.41789         0.002369      0.000000      0.001037
      4.47133      0.00000     15.69274         0.003364      0.000000      0.000863
      2.85889      0.00000      6.37776        -0.001257     -0.000000      0.000782
      1.37496     -2.05271      6.18584        -0.000837     -0.000000      0.000594
      2.82368     -2.05271      9.66737        -0.000863     -0.000000     -0.000041
      0.83864      0.00000      4.68745         0.000874      0.000000     -0.000219
      2.84174      0.00000     13.91827         0.005507      0.000000      0.002926
      4.72889      0.00000      4.45584        -0.002833     -0.000000      0.002895
      1.94441     -2.05271     12.33593         0.005750      0.000000     -0.000138
      0.01689      0.00000     14.76953         0.000910      0.000000     -0.001742
      1.93327     -2.05271      3.34852        -0.005926     -0.000000     -0.000100
     -0.60984      0.00000     11.24612        -0.002493     -0.000000     -0.002630
      3.06827      0.00000      0.18147         0.000219      0.000000      0.002791
      5.13137     -2.05271      1.81114        -0.002687     -0.000000     -0.000920
      2.13564     -2.05271     16.36560         0.002523      0.000000     -0.002707
 -----------------------------------------------------------------------------------
    total drift:                                0.002231      0.000610     -0.004683
```

The table follows the longest of each kind of bond that the unstrained crystal has, which are the contacts within 1.2 times an atom's nearest distance and under 1 Å longer than the sum of the covalent radii. Together, the steps are:

| strain (%) | stress (GPa) | energy (meV/atom) | volume (Å³/atom) | space group | longest Cu–Cu (Å) | longest Cu–Ga (Å) | longest Cu–Sb (Å) | longest Cu–Si (Å) | longest Ga–Sb (Å) | longest La–Sb (Å) | longest La–Si (Å) | longest Sb–Sb (Å) | longest Sb–Si (Å) | longest Si–Si (Å) |
| --- | --- | --- | --- | --- | --- | --- | --- | --- | --- | --- | --- | --- | --- | --- |
| 0.00 | 0.006 | 0.00 | 18.131 | Cm | 2.771 | 2.621 | 2.891 | 2.585 | 2.722 | 3.620 | 3.281 | 3.141 | 2.646 | 2.538 |
| 3.00 | 2.930 | 5.47 | 18.359 | Cm | 2.769 | 2.743 | 2.932 | 2.580 | 2.743 | 3.597 | 3.334 | 3.116 | 2.654 | 2.534 |

In the relaxed steps the other five stresses stay within 0.022 GPa of the unstrained cell's. The first step's rise in stress over its strain is 97.5 GPa, where the elastic tensor, calculated separately, gives 107.6 for a very small one. The work of a step is the mean of stress times volume at its two ends, times its logarithmic strain, summed over the components. Up to step 1 that comes to 5.0 meV per atom, against a rise in energy of 5.5.

The stress was at its highest in the last relaxed step, and the next step did not finish, so that stress, 2.93 GPa at a strain of 3.0%, is only a lower bound on this path's strength.

### The pull along [0 1 0]

In Cartesian axes the pull is along (0.00, 1.00, 0.00). Each step adds a strain of 3% to the last cell.

Step 1:

```
point 1
DAV:   7    -0.374832921781E+03   -0.44129E-05   -0.16231E-05 29850   0.366E-02
   1 F= -.37483292E+03 E0= -.37483292E+03  d E =0.000000E+00
  in kB      -3.45003   -35.85893    -4.61104     0.00000     0.00000     0.61503
  largest force 91.9 meV/Å
point 2
DAV:  71    -0.374833019228E+03   -0.67721E-07   -0.10770E-05 40920   0.316E-02
   1 F= -.37483302E+03 E0= -.37483302E+03  d E =0.000000E+00
  in kB      -2.65241   -35.04158    -3.78507     0.00000     0.00000     0.65650
  largest force 90.4 meV/Å
point 3
DAV:  16    -0.374837182669E+03    0.79435E-07   -0.41386E-06 32655   0.255E-02
   1 F= -.37483718E+03 E0= -.37483718E+03  d E =0.000000E+00
  in kB      -6.07793   -37.73190    -6.11039     0.00000     0.00000    -0.14734
  largest force 42.8 meV/Å
point 4
DAV:  12    -0.374837761463E+03   -0.51385E-06   -0.38181E-06 31650   0.293E-02
   1 F= -.37483776E+03 E0= -.37483776E+03  d E =0.000000E+00
  in kB      -4.89554   -36.79116    -5.02085     0.00000     0.00000     0.11569
  largest force 15.8 meV/Å
point 5
DAV:  12    -0.374837635763E+03   -0.71210E-06   -0.11702E-05 38805   0.304E-02
   1 F= -.37483764E+03 E0= -.37483764E+03  d E =0.000000E+00
  in kB      -4.74985   -36.51283    -4.76890     0.00000     0.00000    -0.13480
  largest force 24.6 meV/Å
point 6
DAV:  11    -0.374837851670E+03   -0.71743E-06   -0.99759E-06 41625   0.326E-02
   1 F= -.37483785E+03 E0= -.37483785E+03  d E =0.000000E+00
  in kB      -5.13540   -37.01045    -5.28928     0.00000     0.00000     0.10055
  largest force 5.7 meV/Å
```

The last point's cell, positions and forces are:

```
  volume of cell :      439.94
      direct lattice vectors                 reciprocal lattice vectors
     0.000000019 -4.261699500  0.000000001     0.087722531 -0.234648172  0.006986089
     5.699196342  2.130849775  0.007454418     0.175445060  0.000000001  0.013972178
    -1.442366717  0.000000000 18.111429165    -0.000072211  0.000000000  0.055208004

 POSITION                                       TOTAL-FORCE (eV/Angst)
 -----------------------------------------------------------------------------------
      3.67001     -2.13085      7.00077        -0.001080     -0.000000     -0.000318
      0.39335      0.00000      6.86740        -0.001000     -0.000000     -0.000805
      4.09216      0.00000     17.35058         0.001099      0.000000     -0.000443
      0.50923     -2.13085      8.28343        -0.000542     -0.000000     -0.000138
      3.78369      0.00000      8.43407        -0.001331     -0.000000      0.000546
      3.30917      0.00000     10.82453        -0.001268     -0.000000      0.000146
     -0.54760     -2.13085     12.56444        -0.001080     -0.000000     -0.002123
      1.35145      0.00000      9.12630        -0.000590     -0.000000     -0.000720
      1.67191     -2.13085      0.66039         0.000460      0.000000      0.000205
     -0.63883      0.00000     16.81319         0.000591      0.000000     -0.000132
      4.46428      0.00000     15.08370         0.000269      0.000000     -0.000714
      2.84204      0.00000      6.17846        -0.000406     -0.000000     -0.000268
      1.36573     -2.13085      5.96007         0.000009     -0.000000     -0.000589
      2.80329     -2.13085      9.34369        -0.001534     -0.000000      0.000965
      0.85017      0.00000      4.51514        -0.000803     -0.000000     -0.000503
      2.79250      0.00000     13.38702        -0.000239     -0.000000      0.001867
      4.71063      0.00000      4.27244        -0.001818     -0.000000     -0.001884
      1.92400     -2.13085     11.91327        -0.002812     -0.000000      0.002359
     -0.02668      0.00000     14.20978        -0.000883     -0.000000     -0.000722
      1.94659     -2.13085      3.25174         0.004111      0.000000      0.000982
     -0.62990      0.00000     10.87399        -0.002281     -0.000000     -0.001043
      3.05726      0.00000      0.17228         0.002528      0.000000      0.000932
      5.14054     -2.13085      1.72163         0.004145      0.000000     -0.001139
      2.11966     -2.13085     15.72020         0.004453      0.000000      0.003539
 -----------------------------------------------------------------------------------
    total drift:                                0.000969     -0.000107     -0.004021
```

Step 2:

```
point 1
DAV:  63    -0.374459556253E+03    0.84925E-06   -0.19794E-06 28275   0.290E-02
   1 F= -.37445956E+03 E0= -.37445956E+03  d E =0.000000E+00
  in kB      -4.61159   -62.79013    -4.89532     0.00000     0.00000     0.87849
  largest force 85.9 meV/Å
point 2
DAV:  16    -0.374463162401E+03   -0.59416E-06   -0.44045E-06 34065   0.293E-02
   1 F= -.37446316E+03 E0= -.37446316E+03  d E =0.000000E+00
  in kB      -5.50948   -62.50554    -4.80054     0.00000     0.00000    -0.51776
  largest force 49.3 meV/Å
point 3
DAV:  13    -0.374464645695E+03   -0.30106E-06   -0.81131E-06 39945   0.296E-02
   1 F= -.37446465E+03 E0= -.37446465E+03  d E =0.000000E+00
  in kB      -4.69723   -62.32993    -5.03974     0.00000     0.00000     0.15752
  largest force 17.7 meV/Å
point 4
DAV:  10    -0.374464749006E+03    0.51334E-06   -0.10962E-05 43635   0.414E-02
   1 F= -.37446475E+03 E0= -.37446475E+03  d E =0.000000E+00
  in kB      -4.68959   -62.01565    -4.85393     0.00000     0.00000     0.02000
  largest force 9.0 meV/Å
```

The last point's cell, positions and forces are:

```
  volume of cell :      444.79
      direct lattice vectors                 reciprocal lattice vectors
     0.000000019 -4.389550500  0.000000002     0.088811909 -0.227813759  0.006845986
     5.628409470  2.194775275  0.019020772     0.177623816  0.000000001  0.013691971
    -1.387383957  0.000000000 17.998316484    -0.000187714  0.000000000  0.055546282

 POSITION                                       TOTAL-FORCE (eV/Angst)
 -----------------------------------------------------------------------------------
      3.61185     -2.19478      6.99532         0.000302      0.000000      0.000975
      0.39902      0.00000      6.84337        -0.001246     -0.000000      0.002826
      4.12382      0.00000     17.24803        -0.005960     -0.000000     -0.006684
      0.54145     -2.19478      8.22359         0.001362      0.000000      0.001132
      3.75083      0.00000      8.39452         0.001520      0.000000     -0.000760
      3.26857      0.00000     10.75354         0.002554      0.000000      0.000833
     -0.53819     -2.19478     12.46331         0.002244      0.000000      0.001523
      1.35271      0.00000      9.06212         0.000930      0.000000      0.000859
      1.71441     -2.19478      0.67451        -0.001870     -0.000000      0.000812
     -0.59388      0.00000     16.69642        -0.000854     -0.000000     -0.001154
      4.44573      0.00000     14.97753        -0.000524     -0.000000     -0.000100
      2.81616      0.00000      6.17464         0.000552      0.000000      0.000872
      1.36266     -2.19478      5.92299         0.000695      0.000000      0.000482
      2.76684     -2.19478      9.31524         0.001457      0.000000      0.000782
      0.86007      0.00000      4.50376         0.000802      0.000000      0.000415
      2.73884      0.00000     13.30987         0.004982      0.000000     -0.006687
      4.64011      0.00000      4.22371        -0.000544     -0.000000     -0.002616
      1.93832     -2.19478     11.87954        -0.001604     -0.000000      0.001450
     -0.04048      0.00000     14.10015         0.006571      0.000000     -0.001542
      1.93125     -2.19478      3.25725        -0.000957     -0.000000     -0.001977
     -0.60554      0.00000     10.81572        -0.002895     -0.000000      0.001936
      3.03054      0.00000      0.17502         0.000517      0.000000      0.005722
      5.11418     -2.19478      1.70081        -0.003443     -0.000000      0.001277
      2.13136     -2.19478     15.61641        -0.004591     -0.000000     -0.000374
 -----------------------------------------------------------------------------------
    total drift:                               -0.007223     -0.000272     -0.014420
```

Step 3:

```
point 1
DAV:   5    -0.373903830548E+03    0.40440E-06   -0.22868E-06 27524   0.313E-02
   1 F= -.37390383E+03 E0= -.37390383E+03  d E =0.000000E+00
  in kB      -5.06789   -82.37187    -4.33049    -0.00000     0.00000     0.01060
  largest force 111.8 meV/Å
point 2
DAV:  53    -0.373908471374E+03   -0.67592E-06   -0.80261E-07 28280   0.178E-02
   1 F= -.37390847E+03 E0= -.37390847E+03  d E =0.000000E+00
  in kB      -5.14257   -82.30177    -4.94598     0.00000     0.00000    -0.51286
  largest force 43.0 meV/Å
point 3
DAV:  15    -0.373908680173E+03   -0.20063E-06   -0.36440E-06 36708   0.200E-02
   1 F= -.37390868E+03 E0= -.37390868E+03  d E =0.000000E+00
  in kB      -4.97106   -82.84357    -5.37104     0.00000     0.00000     0.55848
  largest force 25.5 meV/Å
point 4
DAV:  13    -0.373909604502E+03    0.38264E-06   -0.30654E-06 31906   0.310E-02
   1 F= -.37390960E+03 E0= -.37390960E+03  d E =0.000000E+00
  in kB      -4.85397   -82.34860    -5.02135     0.00000     0.00000     0.05433
  largest force 10.6 meV/Å
point 5
DAV:   9    -0.373909600799E+03   -0.10263E-05   -0.81602E-06 43386   0.416E-02
   1 F= -.37390960E+03 E0= -.37390960E+03  d E =0.000000E+00
  in kB      -4.94575   -82.57887    -5.09532     0.00000     0.00000     0.00038
  largest force 5.2 meV/Å
```

The last point's cell, positions and forces are:

```
  volume of cell :      449.93
      direct lattice vectors                 reciprocal lattice vectors
     0.000000000 -4.521237000  0.000000000     0.089905249 -0.221178408  0.006709548
     5.559184496  2.260618500  0.029828452     0.179810497  0.000000000  0.013419096
    -1.335408811  0.000000000 17.893942344    -0.000299737  0.000000000  0.055862465

 POSITION                                       TOTAL-FORCE (eV/Angst)
 -----------------------------------------------------------------------------------
      3.54432     -2.26062      6.99960        -0.000804     -0.000000     -0.001312
      0.39693     -0.00000      6.82226         0.000348     -0.000000      0.000032
      4.13363      0.00000     17.14970         0.000650     -0.000000      0.001026
      0.57587     -2.26062      8.15058         0.000362     -0.000000      0.000551
      3.72610      0.00000      8.35064        -0.000925      0.000000      0.000664
      3.23039     -0.00000     10.68766         0.000014     -0.000000     -0.000074
     -0.52218     -2.26062     12.37109        -0.000684     -0.000000      0.001471
      1.35348      0.00000      9.00186         0.000015     -0.000000      0.000371
      1.73538     -2.26062      0.67772        -0.000130     -0.000000     -0.000462
     -0.54788     -0.00000     16.60066        -0.000662      0.000000     -0.000946
      4.42605      0.00000     14.87901         0.000428     -0.000000     -0.000112
      2.79055      0.00000      6.16376         0.001364     -0.000000     -0.001009
      1.36129     -2.26062      5.87329         0.000138     -0.000000     -0.000026
      2.72650     -2.26062      9.29267        -0.000279      0.000000      0.000680
      0.86963      0.00000      4.49299         0.000268     -0.000000     -0.000754
      2.69547     -0.00000     13.23367         0.000511     -0.000000      0.003887
      4.58009     -0.00000      4.18998         0.003624     -0.000000      0.002915
      1.95921     -2.26062     11.84184         0.001822     -0.000000     -0.003561
     -0.04500     -0.00000     14.00847         0.001540      0.000000      0.001072
      1.92210     -2.26062      3.25355        -0.001253     -0.000000     -0.003950
     -0.58247     -0.00000     10.76843         0.000541      0.000000     -0.000162
      3.00008     -0.00000      0.19352        -0.005026      0.000000      0.001380
      5.08075     -2.26062      1.68652        -0.001458      0.000000     -0.001209
      2.13938     -2.26062     15.53114        -0.000404      0.000000     -0.000474
 -----------------------------------------------------------------------------------
    total drift:                               -0.007432     -0.000472      0.001753
```

The table follows the longest of each kind of bond that the unstrained crystal has, which are the contacts within 1.2 times an atom's nearest distance and under 1 Å longer than the sum of the covalent radii. Together, the steps are:

| strain (%) | stress (GPa) | energy (meV/atom) | volume (Å³/atom) | space group | longest Cu–Cu (Å) | longest Cu–Ga (Å) | longest Cu–Sb (Å) | longest Cu–Si (Å) | longest Ga–Sb (Å) | longest La–Sb (Å) | longest La–Si (Å) | longest Sb–Sb (Å) | longest Sb–Si (Å) | longest Si–Si (Å) |
| --- | --- | --- | --- | --- | --- | --- | --- | --- | --- | --- | --- | --- | --- | --- |
| 0.00 | -0.009 | 0.00 | 18.131 | Cm | 2.771 | 2.621 | 2.891 | 2.585 | 2.722 | 3.620 | 3.281 | 3.141 | 2.646 | 2.538 |
| 3.00 | 3.196 | 5.24 | 18.331 | Cm | 2.813 | 2.614 | 2.901 | 2.544 | 2.733 | 3.631 | 3.330 | 3.105 | 2.647 | 2.571 |
| 6.09 | 5.702 | 20.79 | 18.533 | Cm | 2.861 | 2.611 | 2.912 | 2.575 | 2.739 | 3.644 | 3.384 | 3.069 | 2.648 | 2.607 |
| 9.27 | 7.764 | 43.92 | 18.747 | Cm | 2.919 | 2.602 | 2.939 | 2.645 | 2.755 | 3.664 | 3.422 | 3.040 | 2.641 | 2.640 |

In the relaxed steps the other five stresses stay within 0.023 GPa of the unstrained cell's. The first step's rise in stress over its strain is 106.8 GPa, where the elastic tensor, calculated separately, gives 110.8 for a very small one. The work of a step is the mean of stress times volume at its two ends, times its logarithmic strain, summed over the components. Up to step 3 that comes to 43.7 meV per atom, against a rise in energy of 43.9.

The stress was at its highest in the last relaxed step, and the steps ended there, so that stress, 7.76 GPa at a strain of 9.3%, is only a lower bound on this path's strength.

### The pull along [1 0 0]

In Cartesian axes the pull is along (1.00, 0.00, 0.00). Each step adds a strain of 3% to the last cell.

Step 1:

```
point 1
DAV:  53    -0.374844200733E+03    0.35263E-07   -0.13481E-06 25920   0.246E-02
   1 F= -.37484420E+03 E0= -.37484420E+03  d E =0.000000E+00
  in kB     -32.57101    -4.16951    -1.15001    -0.00000    -0.00000    -0.01208
  largest force 74.5 meV/Å
point 2
DAV:  14    -0.374849413677E+03    0.90497E-06   -0.10852E-05 48495   0.394E-02
   1 F= -.37484941E+03 E0= -.37484941E+03  d E =0.000000E+00
  in kB     -33.46861    -4.74843    -5.94413    -0.00000    -0.00000    -0.10899
  largest force 32.1 meV/Å
point 3
DAV:  11    -0.374849819413E+03   -0.10989E-05   -0.10364E-05 40770   0.319E-02
   1 F= -.37484982E+03 E0= -.37484982E+03  d E =0.000000E+00
  in kB     -33.00647    -4.89906    -5.27383    -0.00000    -0.00000     0.05843
  largest force 20.7 meV/Å
point 4
DAV:  10    -0.374849945764E+03   -0.99164E-07   -0.10817E-05 40815   0.338E-02
   1 F= -.37484995E+03 E0= -.37484995E+03  d E =0.000000E+00
  in kB     -32.75120    -4.66570    -4.51848    -0.00000    -0.00000     0.01865
  largest force 10.1 meV/Å
point 5
DAV:  10    -0.374849983861E+03    0.12881E-06   -0.25541E-06 28140   0.236E-02
   1 F= -.37484998E+03 E0= -.37484998E+03  d E =0.000000E+00
  in kB     -33.05163    -4.99148    -5.16874    -0.00000    -0.00000     0.02463
  largest force 6.6 meV/Å
```

The last point's cell, positions and forces are:

```
  volume of cell :      440.91
      direct lattice vectors                 reciprocal lattice vectors
    -0.000000000 -4.093850565 -0.000000000     0.084202699 -0.244268809  0.007228433
     5.938880716  2.046925283 -0.009654549     0.168405399 -0.000000000  0.014456866
    -1.557006153  0.000000000 18.137280705     0.000089643 -0.000000000  0.055142752

 POSITION                                       TOTAL-FORCE (eV/Angst)
 -----------------------------------------------------------------------------------
      3.84885     -2.04693      6.95231        -0.001772     -0.000000     -0.000616
      0.36314      0.00000      6.85930        -0.000929     -0.000000     -0.000190
      4.09841      0.00000     17.36631         0.000906      0.000000      0.000775
      0.47738     -2.04693      8.32078         0.000218      0.000000      0.000392
      3.96389      0.00000      8.44328         0.001133     -0.000000     -0.001309
      3.45479     -0.00000     10.83864         0.001100     -0.000000     -0.000495
     -0.54213     -2.04693     12.60636         0.000531      0.000000      0.000360
      1.38403      0.00000      9.17034         0.001060     -0.000000     -0.001168
      1.61109     -2.04693      0.58377         0.000160      0.000000      0.000638
     -0.74398      0.00000     16.88048        -0.000472      0.000000      0.001061
      4.59714      0.00000     15.12419        -0.000920      0.000000      0.001131
      2.94764     -0.00000      6.12865         0.000063     -0.000000     -0.000219
      1.40789     -2.04693      5.97570         0.000562     -0.000000     -0.000971
      2.92035     -2.04693      9.32318         0.000657     -0.000000     -0.000210
      0.86858      0.00000      4.50562         0.000648     -0.000000     -0.000195
      2.99643      0.00000     13.36659         0.000336      0.000000      0.001382
      4.97457      0.00000      4.32845         0.001497     -0.000000     -0.002319
      1.95602     -2.04693     11.90575         0.000688     -0.000000     -0.000443
     -0.01841      0.00000     14.28303        -0.002343      0.000000      0.001038
      1.97692     -2.04693      3.18740        -0.000964     -0.000000     -0.001223
     -0.67513      0.00000     10.87480         0.000702     -0.000000      0.000026
      3.15506      0.00000      0.16844        -0.006338      0.000000      0.001820
      5.27621     -2.04693      1.72967         0.001429      0.000000      0.000718
      2.15970     -2.04693     15.70735         0.002047      0.000000      0.000019
 -----------------------------------------------------------------------------------
    total drift:                               -0.009740     -0.000142      0.002455
```

Step 2:

```
point 1
DAV:  83    -0.374509536920E+03    0.17669E-06   -0.49308E-06 38085   0.231E-02
   1 F= -.37450954E+03 E0= -.37450954E+03  d E =0.000000E+00
  in kB     -57.45701    -2.02767    -2.49662     0.00000     0.00000    -0.44160
  largest force 69.6 meV/Å
point 2
DAV:  20    -0.374514811562E+03    0.72341E-07   -0.17720E-06 29085   0.220E-02
   1 F= -.37451481E+03 E0= -.37451481E+03  d E =0.000000E+00
  in kB     -58.13384    -5.32433    -5.68614     0.00000    -0.00000     0.17808
  largest force 25.9 meV/Å
point 3
DAV:  11    -0.374515110072E+03   -0.35745E-06   -0.25927E-06 29625   0.222E-02
   1 F= -.37451511E+03 E0= -.37451511E+03  d E =0.000000E+00
  in kB     -58.14212    -5.28945    -5.41849     0.00000     0.00000    -0.02307
  largest force 6.8 meV/Å
point 4
DAV:  10    -0.374515112442E+03   -0.31139E-06   -0.65059E-06 37425   0.306E-02
   1 F= -.37451511E+03 E0= -.37451511E+03  d E =0.000000E+00
  in kB     -58.05283    -4.90728    -5.05056     0.00000    -0.00000     0.07365
  largest force 4.8 meV/Å
```

The last point's cell, positions and forces are:

```
  volume of cell :      447.21
      direct lattice vectors                 reciprocal lattice vectors
    -0.000000017 -4.060528653 -0.000000001     0.081766646 -0.246273352  0.007463053
     6.117081600  2.030264301 -0.023214269     0.163533293 -0.000000001  0.014926107
    -1.643909948  0.000000000 18.010993362     0.000210777 -0.000000000  0.055540884

 POSITION                                       TOTAL-FORCE (eV/Angst)
 -----------------------------------------------------------------------------------
      3.96432     -2.03026      6.87935         0.001915     -0.000000      0.001346
      0.32620     -0.00000      6.81640         0.000766     -0.000000      0.003794
      4.12762     -0.00000     17.24290         0.000155     -0.000000     -0.000914
      0.46097     -2.03026      8.28394         0.000754     -0.000000     -0.002600
      4.09804     -0.00000      8.37583        -0.000561      0.000000      0.000921
      3.55763     -0.00000     10.74132        -0.000570      0.000000     -0.000031
     -0.53920     -2.03026     12.53278        -0.000886      0.000000     -0.000327
      1.39629     -0.00000      9.13262         0.000516     -0.000000      0.001066
      1.61399     -2.03026      0.52089         0.000528     -0.000000      0.000954
     -0.85140     -0.00000     16.78117         0.000401     -0.000000     -0.000328
      4.70306     -0.00000     15.02110         0.000957     -0.000000      0.000326
      3.02571     -0.00000      6.05839        -0.000198      0.000000     -0.000071
      1.43507     -2.03026      5.95184         0.000132     -0.000000     -0.001305
      2.99649     -2.03026      9.23677         0.000056     -0.000000      0.000543
      0.88735     -0.00000      4.48109         0.000834     -0.000000     -0.000343
      3.14191     -0.00000     13.23160        -0.000400      0.000000     -0.003241
      5.16731     -0.00000      4.30749         0.001287     -0.000000      0.000207
      1.99606     -2.03026     11.82019         0.004438     -0.000000     -0.000510
     -0.03935     -0.00000     14.21304         0.000347     -0.000000      0.001121
      1.97827     -2.03026      3.13086        -0.003566      0.000000     -0.003130
     -0.71356     -0.00000     10.80746        -0.002020      0.000000     -0.000837
      3.23154     -0.00000      0.15183         0.000162     -0.000000      0.000896
      5.39749     -2.03026      1.70127        -0.002943      0.000000      0.000969
      2.19491     -2.03026     15.55316        -0.002103      0.000000      0.001492
 -----------------------------------------------------------------------------------
    total drift:                               -0.004052      0.000089      0.001315
```
